# A molecule's splitting by DFT for S1: Na5SbO

Its self-consistent runs, the preliminary ones and those for corrections included. Energies and band edges depend on the cutoff and k-points, and different programs and functionals share no zero. A gap that is reported also takes in k-points off these meshes
| Program | Functional | Cutoff (eV) | Cell | Å³/atom | k-points | Energy (eV) | Band edges on its mesh (eV) | Pressure (GPa) | Largest force (eV/Å) |
| --- | --- | --- | --- | --- | --- | --- | --- | --- | --- |
| Our DFT code | r2scan | 500 | Na20Sb4O4 | 21.218 | 8 | −58057.96858 | 4.1158 5.5022 | 0.547 | 0.0272 |
| Our DFT code | r2scan | 500 | Na20Sb4O4 | 21.630 | 8 | −58057.99401 | 3.9699 5.3018 | −0.005 | 0.0082 |
| Our DFT code | r2scan | 500 | Na20Sb4O4 | 21.630 | 22 | −58058.00090 | 3.9688 5.3014 | −0.001 | 0.0082 |
| Our DFT code | r2scan | 500 | Na20Sb4O4 | 38.209 | 4 | −58056.12327 | 0.6830 1.9103 | −0.218 | 0.0134 |
| Our DFT code | r2scan | 500 | O1H2 | 650.000 | 1 | −600.36901 | −7.5538 −0.3217 | 0.000 | 0.0192 |
| Our DFT code | r2scan | 500 | Na20Sb4O5H2 | 34.512 | 5 | −58656.99816 | 0.8361 2.1794 | −0.136 | 0.1715 |
| Our DFT code | r2scan | 500 | Na20Sb4O4 | 38.209 | 4 | −58056.12326 | 0.6829 1.9102 | −0.218 | 0.0135 |
| Our DFT code | r2scan | 500 | Na20Sb4O5H2 | 34.512 | 5 | −58656.87461 | 0.7541 2.1046 | −0.200 | 0.1752 |
| Our DFT code | r2scan | 500 | Na20Sb4O5H2 | 34.512 | 5 | −58656.99929 | 0.8410 2.1832 | −0.139 | 0.0442 |
| Our DFT code | r2scan | 500 | Na20Sb4O5H2 | 34.512 | 5 | −58657.02333 | 0.7874 2.1390 | −0.106 | 0.2219 |
| Our DFT code | r2scan | 500 | Na20Sb4O5H2 | 34.512 | 5 | −58657.09856 | 0.7442 2.1012 | −0.068 | 0.2016 |
| Our DFT code | r2scan | 500 | Na20Sb4O5H2 | 34.512 | 5 | −58657.20767 | 0.7312 2.0884 | −0.016 | 0.1723 |
| Our DFT code | r2scan | 500 | Na20Sb4O5H2 | 34.512 | 5 | −58657.28528 | 0.7110 2.0690 | −0.033 | 0.1820 |
| Our DFT code | r2scan | 500 | Na20Sb4O5H2 | 34.512 | 5 | −58656.55875 | 0.9667 2.1959 | −0.240 | 0.2132 |
| Our DFT code | r2scan | 500 | Na20Sb4O5H2 | 34.512 | 5 | −58656.58750 | 1.0014 2.1993 | −0.271 | 0.1152 |
| Our DFT code | r2scan | 500 | Na20Sb4O5H2 | 34.512 | 5 | −58656.62756 | 1.0132 2.2067 | −0.298 | 0.1153 |
| Our DFT code | r2scan | 500 | Na20Sb4O5H2 | 34.512 | 5 | −58656.68118 | 1.0336 2.2168 | −0.341 | 0.1350 |
| Our DFT code | r2scan | 500 | Na20Sb4O5H2 | 34.512 | 5 | −58656.75799 | 1.0536 2.2268 | −0.373 | 0.1707 |
| Our DFT code | r2scan | 500 | Na20Sb4O5H2 | 34.512 | 5 | −58656.86215 | 1.0635 2.2339 | −0.381 | 0.1846 |
| Our DFT code | r2scan | 500 | Na20Sb4O5H2 | 34.512 | 5 | −58656.97027 | 1.0366 2.2428 | −0.371 | 0.2000 |
| Our DFT code | r2scan | 500 | Na20Sb4O5H2 | 34.512 | 5 | −58657.04949 | 1.0139 2.2482 | −0.300 | 0.2732 |
| Our DFT code | r2scan | 500 | Na20Sb4O5H2 | 34.512 | 5 | −58657.10727 | 0.9581 2.2291 | −0.258 | 0.1673 |
| Our DFT code | r2scan | 500 | Na20Sb4O5H2 | 34.512 | 5 | −58657.14046 | 0.9685 2.2379 | −0.275 | 0.1549 |
| Our DFT code | r2scan | 500 | Na20Sb4O5H2 | 34.512 | 5 | −58657.19960 | 0.9583 2.2373 | −0.272 | 0.1527 |
| Our DFT code | r2scan | 500 | Na20Sb4O5H2 | 34.512 | 5 | −58657.26811 | 0.9569 2.2420 | −0.243 | 0.1269 |
| Our DFT code | r2scan | 500 | Na20Sb4O5H2 | 34.512 | 5 | −58657.28919 | 0.9627 2.2496 | −0.199 | 0.1415 |
| Our DFT code | r2scan | 500 | Na20Sb4O5H2 | 34.512 | 5 | −58657.31174 | 0.9613 2.2557 | −0.161 | 0.1190 |
| Our DFT code | r2scan | 500 | Na20Sb4O5H2 | 34.512 | 5 | −58657.33288 | 0.9833 2.2658 | −0.126 | 0.1415 |
| Our DFT code | r2scan | 500 | Na20Sb4O5H2 | 34.512 | 5 | −58657.34259 | 0.9879 2.2709 | −0.143 | 0.1334 |
| Our DFT code | r2scan | 500 | Na20Sb4O5H2 | 34.512 | 4 | −58657.20874 | 0.8282 2.1196 | −0.245 | 0.0984 |
| Our DFT code | r2scan | 500 | Na20Sb4O5H2 | 34.512 | 4 | −58657.19749 | 1.0171 2.2611 | −0.120 | 0.1485 |
| Our DFT code | r2scan | 500 | Na20Sb4O5H2 | 34.512 | 5 | −58657.34997 | 0.9730 2.2628 | −0.150 | 0.0455 |
| Our DFT code | r2scan | 500 | Na20Sb4O5H2 | 34.512 | 5 | −58657.35006 | 0.9658 2.2582 | −0.145 | 0.0533 |
| Our DFT code | r2scan | 500 | Na20Sb4O5H2 | 34.512 | 5 | −58657.51534 | 0.7635 2.1006 | −0.069 | 0.2153 |
| Our DFT code | r2scan | 500 | Na20Sb4O5H2 | 34.512 | 13 | −58657.03677 | 0.8375 2.1788 | −0.139 | 0.0457 |
| Our DFT code | r2scan | 500 | Na20Sb4O4 | 38.209 | 9 | −58056.16855 | 0.6730 1.9077 | −0.218 | 0.0140 |
| Our DFT code | r2scan | 500 | Na20Sb4O4 | 38.209 | 5 | −58056.12286 | 0.6807 1.9104 | −0.225 | 0.0242 |
| Our DFT code | r2scan | 500 | Na20Sb4O5H2 | 34.512 | 13 | −58657.39225 | 0.9611 2.2555 | −0.146 | 0.0594 |
| Our DFT code | r2scan | 500 | Na20Sb4O4 | 38.209 | 5 | −58056.12223 | 0.6814 1.9112 | −0.225 | 0.0393 |
| Our DFT code | r2scan | 500 | Na20Sb4O5H2 | 34.512 | 13 | −58657.55268 | 0.7645 2.0962 | −0.070 | 0.2177 |
